# A search for the full decomposition for F1-1: CsRbTlCoCl6

Its self-consistent runs, the preliminary ones and those for corrections included. Energies and band edges depend on the cutoff and k-points, and different programs and functionals share no zero
| Program | Functional | Cutoff (eV) | Cell | Å³/atom | k-points | Energy (eV) | Pressure (GPa) | Largest force (eV/Å) |
| --- | --- | --- | --- | --- | --- | --- | --- | --- |
| VASP | r2scan+rvv10 (spin) | 500 | Cs2Co2Cl6 | 27.299 | 6 | −131.00499 |  | 0.0088 |
| VASP | r2scan+rvv10 (spin) | 600 | Cs2Co2Cl6 | 26.248 | 6 | −131.12351 | 0.001 | 0.0036 |
| VASP | r2scan+rvv10 (spin) | 600 | Cs2Co2Cl6 | 26.248 | 28 | −131.12509 | −0.006 | 0.0037 |
| VASP | r2scan+rvv10 | 500 | Cs2Co2Cl6 | 26.248 | 12 | −128.09952 |  | 0.8186 |
| VASP | r2scan+rvv10 (spin) | 500 | Cs2Co2Cl6 | 26.248 | 12 | −131.03766 |  | 0.0003 |
| VASP | r2scan+rvv10 (spin) | 500 | Cs2Co2Cl6 | 26.248 | 12 | −130.34069 |  | 0.1349 |
| VASP | r2scan+rvv10 (spin) | 500 | Cs4Co4Cl12 | 26.248 | 12 | −261.13979 |  | 0.5335 |
| VASP | r2scan+rvv10 (spin) | 500 | Cs4Co4Cl12 | 26.248 | 15 | −262.08347 |  | 0.0437 |
| VASP | r2scan+rvv10 (spin) | 600 | Cs2Co2Cl6 | 26.248 | 15 | −131.12498 | −0.008 | 0.0041 |
| VASP | r2scan+rvv10 (spin) | 500 | Tl6Co2Cl10 | 28.305 | 5 | −421.84777 |  | 0.0484 |
| VASP | r2scan+rvv10 (spin) | 600 | Tl6Co2Cl10 | 27.155 | 4 | −422.01578 | 0.022 | 0.0009 |
| VASP | r2scan+rvv10 | 500 | Tl6Co2Cl10 | 27.155 | 5 | −416.55036 |  | 0.4251 |
| VASP | r2scan+rvv10 (spin) | 500 | Tl6Co2Cl10 | 27.155 | 5 | −421.90952 |  | 0.0041 |
| VASP | r2scan+rvv10 (spin) | 500 | Tl6Co2Cl10 | 27.155 | 5 | −421.91432 |  | 0.0065 |
| VASP | r2scan+rvv10 (spin) | 500 | Tl12Co4Cl20 | 27.155 | 4 | −843.81874 |  | 0.0074 |
| VASP | r2scan+rvv10 (spin) | 600 | Tl6Co2Cl10 | 27.155 | 12 | −422.01319 | 0.031 | 0.0054 |
| VASP | r2scan+rvv10 (spin) | 500 | Co4Tl4Cl12 | 23.994 | 6 | −357.55015 |  | 0.0612 |
| VASP | r2scan+rvv10 (spin) | 600 | Co4Tl4Cl12 | 23.208 | 5 | −357.78497 | 0.026 | 0.0162 |
| VASP | r2scan+rvv10 | 500 | Co4Tl4Cl12 | 23.208 | 6 | −350.97587 |  | 0.8229 |
| VASP | r2scan+rvv10 (spin) | 500 | Co4Tl4Cl12 | 23.208 | 6 | −357.61361 |  | 0.0482 |
| VASP | r2scan+rvv10 (spin) | 500 | Co4Tl4Cl12 | 23.208 | 6 | −357.61397 |  | 0.0407 |
| VASP | r2scan+rvv10 (spin) | 500 | Co4Tl4Cl12 | 23.208 | 6 | −357.61922 |  | 0.0482 |
| VASP | r2scan+rvv10 (spin) | 600 | Co4Tl4Cl12 | 23.208 | 16 | −357.79290 | 0.034 | 0.0139 |
| VASP | r2scan+rvv10 (spin) | 500 | Cs6Tl4Cl18 | 31.755 | 3 | −516.71070 |  | 0.0615 |
| VASP | r2scan+rvv10 | 600 | Cs6Tl4Cl18 | 30.351 | 2 | −516.83233 | −0.008 | 0.0111 |
| VASP | r2scan+rvv10 | 600 | Cs6Tl4Cl18 | 30.351 | 8 | −516.84186 | 0.039 | 0.0120 |
| VASP | r2scan+rvv10 (spin) | 500 | Rb12Tl4Cl24 | 31.671 | 4 | −610.80005 |  | 0.0464 |
| VASP | r2scan+rvv10 | 600 | Rb12Tl4Cl24 | 30.689 | 3 | −610.92140 | 0.014 | 0.0096 |
| VASP | r2scan+rvv10 | 600 | Rb12Tl4Cl24 | 30.689 | 10 | −610.92595 | 0.064 | 0.0086 |
| VASP | r2scan+rvv10 (spin) | 500 | Cs12Tl12 | 48.691 | 5 | −951.09213 |  | 0.2250 |
| VASP | r2scan+rvv10 | 600 | Cs12Tl12 | 46.493 | 5 | −951.25205 | 0.006 | 0.0216 |
| VASP | r2scan+rvv10 | 600 | Cs12Tl12 | 46.493 | 8 | −951.22345 | −0.008 | 0.0246 |
